# The study of a defect in HSE06 for S6: PtPb3Cl10

Its self-consistent runs, the preliminary ones and those for corrections included. Energies and band edges depend on the cutoff and k-points, and different programs and functionals share no zero. A gap that is reported also takes in k-points off these meshes
| Program | Functional | Cutoff (eV) | Cell | Å³/atom | k-points | Energy (eV) | Band edges on its mesh (eV) | Pressure (GPa) | Largest force (eV/Å) |
| --- | --- | --- | --- | --- | --- | --- | --- | --- | --- |
| Our DFT code | r2scan+rvv10 | 500 | Pb6Pt2Cl20 | 26.602 | 7 | −118261.75330 | 3.6287 5.6699 | −0.016 | 0.0199 |
| Our DFT code | r2scan+rvv10 | 500 | Pb6Pt2Cl20 | 26.591 | 7 | −118261.75445 | 3.6405 5.6675 | 0.000 | 0.0028 |
| Our DFT code | r2scan+rvv10 | 500 | Pb6Pt2Cl20 | 26.591 | 21 | −118261.75451 | 3.6406 5.6409 | 0.000 | 0.0027 |
| Our DFT code | r2scan (the frozen core as stored) | 500 | Pb6Pt2Cl20 | 26.591 | 7 | −118300.23648 | 3.6470 5.6852 | 0.873 | 0.0209 |
| Our DFT code | r2scan (the frozen core as stored) | 500 | Pb6Pt2Cl20 | 26.591 | 21 | −118300.23654 | 3.6472 5.6583 | 0.873 | 0.0209 |
| Our DFT code | r2scan (the frozen core as stored) | 500 | Pb6Pt2Cl20 | 26.591 | 21 | −118300.23654 | 3.6472 5.6583 |  |  |
| Our DFT code | hse06 (the frozen core as stored) | 500 | Pb6Pt2Cl20 | 26.591 | 4 | −118139.11399 | 3.2161 6.0757 |  |  |
| Our DFT code | r2scan (the frozen core as stored) | 500 | Pb6Pt2Cl20 | 26.591 | 10 | −118300.23652 | 3.6445 5.6659 | 0.873 | 0.0208 |
| VASP | r2scan | 330 | Pb6Pt2Cl20 | 26.591 | 10 | −592.21430 |  | 0.649 | 0.0164 |
| VASP | r2scan+rvv10 | 330 | Pb6Pt2Cl20 | 26.591 | 10 | −585.39733 |  | −0.141 | 0.0169 |
| Our DFT code | r2scan | 500 | Pb6Pt2Cl20 | 26.591 | 7 | −118300.27961 | 3.6507 5.6888 | 0.889 | 0.0190 |
| Our DFT code | r2scan | 500 | Pb6Pt2Cl20 | 26.591 | 21 | −118300.27967 | 3.6509 5.6618 | 0.889 | 0.0190 |
| Our DFT code | r2scan | 500 | Pb6Pt2Cl20 | 26.591 | 7 | −118300.27961 | 3.6507 5.6888 |  |  |
| Our DFT code | r2scan | 500 | Pb6Pt2Cl20 | 26.591 | 13 | −118300.27966 | 3.6507 5.6693 |  |  |

Its other runs
| Program | Run | Functional | Cutoff or basis | Atoms | k-mesh | Charge | Energy (eV) | Levels round the gap (eV) |
| --- | --- | --- | --- | --- | --- | --- | --- | --- |
| VASP | supercell | pbesol | 300 eV | 56 | one point |  | −206.13701 | 1.082 1.083 2.993 3.060 |
| VASP | supercell | pbesol | 300 eV | 56 | one point | +1 | −208.42635 | 1.093 1.128 3.036 3.095 |
| VASP | supercell | pbesol | 300 eV | 56 | one point | +1 | −208.26695 | 1.128 1.151 2.995 3.067 |
| VASP | supercell | pbesol | 300 eV | 56 | one point | +1 | −208.46209 | 1.125 1.141 3.019 3.066 |
| VASP | supercell | pbesol | 300 eV | 56 | one point | -1 | −203.17767 | 1.828 2.296 3.065 3.096 |
| VASP | supercell | pbesol | 300 eV | 56 | one point | -1 | −203.18188 | 1.875 2.374 3.055 3.083 |
| VASP | supercell | pbesol | 300 eV | 56 | one point | -1 | −203.18500 | 1.859 2.364 3.058 3.085 |
| VASP | supercell | pbesol | 300 eV | 56 | one point | -1 | −203.18024 | 1.869 2.348 3.057 3.084 |
| VASP | supercell | pbesol | 300 eV | 56 | one point | -1 | −203.17705 | 1.889 2.397 3.050 3.078 |
| VASP | supercell | pbesol | 300 eV | 56 | one point |  | −205.70410 | 1.289 2.342 3.052 3.124; 1.330 1.365 2.873 3.060 |
| VASP | supercell | pbesol | 300 eV | 56 | one point |  | −205.70402 | 1.286 2.312 3.044 3.118; 1.329 1.359 2.839 3.052 |
| VASP | supercell | pbesol | 300 eV | 56 | one point |  | −205.70568 | 1.286 2.341 3.043 3.121; 1.328 1.361 2.871 3.052 |
| VASP | supercell | r2scan+rvv10 | 330 eV | 56 | one point |  | −1170.73514 | 1.345 1.365 3.460 3.518 |
| VASP | supercell | r2scan+rvv10 | 330 eV | 56 | one point | +1 | −1175.38667 | 1.340 1.373 3.451 3.503 |
| VASP | supercell | r2scan+rvv10 | 330 eV | 56 | one point | -1 | −1169.34916 | 2.192 2.752 3.465 3.490 |
| VASP | supercell | r2scan+rvv10 | 330 eV | 56 | one point |  | −1172.38125 | 1.485 2.432 3.456 3.528; 1.524 1.565 3.439 3.512 |
| VASP | supercell | pbesol | 300 eV | 56 | one point |  | −206.13423 | 1.080 1.082 2.993 3.057 |
| VASP | supercell | hse06 | 330 eV | 56 | one point | +1 | −238.36196 | 0.869 0.918 3.839 3.896 |
| VASP | supercell | hse06 | 330 eV | 56 | one point |  | −235.53591 | 0.888 0.915 3.846 3.916 |
| VASP | supercell | hse06 | 330 eV | 56 | one point |  | −235.32237 | 0.964 1.867 3.848 3.928; 0.908 1.010 3.818 3.900 |
| VASP | supercell | hse06 | 330 eV | 56 | one point | -1 | −232.40619 | 1.513 2.155 3.845 3.878 |
